# A shear to the peak of the stress for F2-1: Na13Li5Cu4Ag2Cl24

Its self-consistent runs, the preliminary ones and those for corrections included. Energies and band edges depend on the cutoff and k-points, and different programs and functionals share no zero. A gap that is reported also takes in k-points off these meshes
| Program | Functional | Cutoff (eV) | Cell | Å³/atom | k-points | Energy (eV) | Band edges on its mesh (eV) | Pressure (GPa) | Largest force (eV/Å) |
| --- | --- | --- | --- | --- | --- | --- | --- | --- | --- |
| Our DFT code | r2scan+rvv10 | 500 | Na13Li5Ag2Cu4Cl24 | 20.164 | 7 | −88166.76553 | 4.8694 7.1267 | −0.015 | 0.0082 |
| Our DFT code | r2scan+rvv10 | 500 | Na13Li5Ag2Cu4Cl24 | 20.164 | 23 | −88166.76572 | 4.8838 7.1267 | −0.015 | 0.0082 |
| Our DFT code | r2scan+rvv10 | 500 | Na13Li5Ag2Cu4Cl24 | 20.164 | 10 | −88166.75612 | 4.8846 7.1324 | −0.003 | 0.0010 |
| Our DFT code | r2scan+rvv10 | 500 | Na13Li5Ag2Cu4Cl24 | 20.366 | 10 | −88166.74218 | 4.7851 7.0193 | −0.283 | 0.0011 |
| Our DFT code | r2scan+rvv10 | 500 | Na13Li5Ag2Cu4Cl24 | 20.366 | 10 | −88166.73854 | 4.8021 7.0066 | −0.290 | 0.0009 |
| Our DFT code | r2scan+rvv10 | 500 | Na13Li5Ag2Cu4Cl24 | 20.366 | 10 | −88166.74189 | 4.7919 7.0169 | −0.290 | 0.0018 |
| Our DFT code | r2scan+rvv10 | 500 | Na13Li5Ag2Cu4Cl24 | 20.164 | 10 | −88166.75231 | 4.8845 7.1344 | −0.002 | 0.0005 |
| Our DFT code | r2scan+rvv10 | 500 | Na13Li5Ag2Cu4Cl24 | 20.164 | 10 | −88166.75260 | 4.8840 7.1313 | −0.006 | 0.0016 |
| Our DFT code | r2scan+rvv10 | 500 | Na13Li5Ag2Cu4Cl24 | 20.162 | 10 | −88166.75614 | 4.8852 7.1340 | 0.001 | 0.0013 |
| Our DFT code | r2scan+rvv10 | 500 | Na13Li5Ag2Cu4Cl24 | 20.154 | 10 | −88166.61001 | 4.8975 7.1532 | 0.108 | 0.0007 |
| Our DFT code | r2scan+rvv10 | 500 | Na13Li5Ag2Cu4Cl24 | 20.231 | 10 | −88166.61180 | 4.8619 7.1086 | −0.005 | 0.0016 |
| Our DFT code | r2scan+rvv10 | 500 | Na13Li5Ag2Cu4Cl24 | 20.324 | 10 | −88166.17406 | 4.8636 7.0697 | 0.230 | 0.0017 |
| Our DFT code | r2scan+rvv10 | 500 | Na13Li5Ag2Cu4Cl24 | 20.482 | 10 | −88166.18404 | 4.7871 6.9807 | 0.005 | 0.0019 |
| Our DFT code | r2scan+rvv10 | 500 | Na13Li5Ag2Cu4Cl24 | 20.734 | 10 | −88165.59278 | 4.7408 6.8274 | 0.255 | 0.0014 |
| Our DFT code | r2scan+rvv10 | 500 | Na13Li5Ag2Cu4Cl24 | 20.909 | 10 | −88165.60255 | 4.6643 6.7287 | 0.017 | 0.0020 |
| Our DFT code | r2scan+rvv10 | 500 | Na13Li5Ag2Cu4Cl24 | 20.921 | 10 | −88165.60269 | 4.6593 6.7218 | −0.000 | 0.0016 |
| Our DFT code | r2scan+rvv10 | 500 | Na13Li5Ag2Cu4Cl24 | 21.363 | 10 | −88165.21595 | 4.4405 6.4815 | −0.059 | 0.0012 |
| Our DFT code | r2scan+rvv10 | 500 | Na13Li5Ag2Cu4Cl24 | 21.342 | 10 | −88165.23617 | 4.4361 6.5038 | −0.018 | 0.0014 |
| Our DFT code | r2scan+rvv10 | 500 | Na13Li5Ag2Cu4Cl24 | 21.329 | 10 | −88165.24819 | 4.4320 6.5140 | −0.022 | 0.0024 |
| Our DFT code | r2scan+rvv10 | 500 | Na13Li5Ag2Cu4Cl24 | 21.311 | 10 | −88165.24827 | 4.4360 6.5222 | −0.019 | 0.0019 |
| Our DFT code | r2scan+rvv10 | 500 | Na13Li5Ag2Cu4Cl24 | 21.283 | 10 | −88165.24691 | 4.4465 6.5350 | −0.004 | 0.0018 |
| Our DFT code | r2scan+rvv10 | 500 | Na13Li5Ag2Cu4Cl24 | 20.701 | 10 | −88165.90056 | 4.7157 6.8619 | −0.024 | 0.0013 |
| Our DFT code | r2scan+rvv10 | 500 | Na13Li5Ag2Cu4Cl24 | 20.687 | 10 | −88165.90187 | 4.7217 6.8703 | −0.002 | 0.0022 |
| Our DFT code | r2scan+rvv10 | 500 | Na13Li5Ag2Cu4Cl24 | 21.142 | 10 | −88165.41786 | 4.5384 6.6193 | 0.048 | 0.0027 |
| Our DFT code | r2scan+rvv10 | 500 | Na13Li5Ag2Cu4Cl24 | 21.142 | 10 | −88165.41789 | 4.5381 6.6198 | 0.048 | 0.0018 |
| Our DFT code | r2scan+rvv10 | 500 | Na13Li5Ag2Cu4Cl24 | 21.190 | 10 | −88165.44274 | 4.5109 6.5910 | 0.010 | 0.0014 |
| Our DFT code | r2scan+rvv10 | 500 | Na13Li5Ag2Cu4Cl24 | 21.204 | 10 | −88165.44754 | 4.5034 6.5814 | 0.005 | 0.0023 |
| Our DFT code | r2scan+rvv10 | 500 | Na13Li5Ag2Cu4Cl24 | 21.207 | 10 | −88165.44728 | 4.5022 6.5790 | −0.001 | 0.0024 |
| Our DFT code | r2scan+rvv10 | 500 | Na13Li5Ag2Cu4Cl24 | 20.584 | 10 | −88166.04716 | 4.7538 6.9262 | −0.003 | 0.0011 |
| Our DFT code | r2scan+rvv10 | 500 | Na13Li5Ag2Cu4Cl24 | 20.804 | 10 | −88165.75016 | 4.6879 6.8028 | −0.007 | 0.0017 |
| Our DFT code | r2scan+rvv10 | 500 | Na13Li5Ag2Cu4Cl24 | 20.799 | 10 | −88165.75089 | 4.6903 6.8057 | 0.000 | 0.0012 |
